# Thermal conductivity of the lattice: Na3LiGa2Cu3Ag3I12, polymorph S110

The nominal charges in Na3LiGa2Cu3Ag3I12 are Na +1, Li +1, Ga +1, Cu +1, Ag +1 and I -1.

Thermal conductivity of the lattice of polymorph S110, from three-phonon and isotope scattering in the learned potential (phono3py, relaxation times, with the terms between branches)
| T (K) | Mean over directions (W/(m K)) | Share from coherence between branches |
| --- | --- | --- |
| 100 | 0.478 | 25% |
| 200 | 0.330 | 47% |
| 300 | 0.285 | 59% |
| 600 | 0.239 | 76% |
| 900 | 0.223 | 83% |

At 300 K, in W/(m K)
| Mean | Error bar | Along a | Along b | Along c | Mean with 30 nm grains |
| --- | --- | --- | --- | --- | --- |
| 0.28 | ±0.03 | 0.402 | 0.278 | 0.186 | 0.269 |

Sources of the error bar of S110, added in quadrature
| Source | Arithmetic | Change (W/(m K)) |
| --- | --- | --- |
| Mesh, carried on to an endless one | (0.285 − 0.266)/(∛(336/90) − 1) | 0.034 |
| Range of the constants | 0.269 − 0.266 | 0.003 |

Diffusivity κ/C and effusivity √(κC) of S110, from the mean conductivity and the harmonic heat capacity
| T (K) | κ (W/(m K)) | C (MJ/(m³ K)) | Diffusivity (mm²/s) | Effusivity (W √s/(m² K)) |
| --- | --- | --- | --- | --- |
| 100 | 0.478 | 1.14 | 0.420 | 740 |
| 300 | 0.285 | 1.31 | 0.217 | 610 |
| 600 | 0.239 | 1.33 | 0.180 | 560 |

The modes of S110 at 300 K, with medians weighted by the heat carried as particles
| Median frequency (THz) | Speed (km/s) | Lifetime (ps) | Mean free path (nm) |
| --- | --- | --- | --- |
| 0.7 | 0.73 | 3.8 | 2.2 |

Anharmonicity of S110
| T (K) | Width ÷ frequency, capped at 100%, mean by heat capacity | Heat capacity in overdamped modes | Anharmonic share of the rms force |
| --- | --- | --- | --- |
| 100 | 3.1% | 0.0% | 31% |
| 300 | 9.8% | 0.0% | 46% |
| 600 | 19.7% | 0.9% | 62% |

Limits and warnings
The bar is the mean's alone, and covers the mesh and the range of the third-order constants, but those constants weren't tested against DFT for S110. It doesn't cover the harmonic supercell's size, four-phonon scattering, the shift of frequencies with temperature or defects, which may matter more.
In S110 the modes' widths at 300 K average 10% of their frequencies, counting none as over 100%, and modes wider than their frequency hold 0.0% of the heat capacity. The theory takes the widths to be small, so the value is far rougher than its bar.
For these phonons DFT's structure of S110 was relaxed afresh in the learned potential, which changed it by −0.4% in volume and up to 0.40 Å in an atom's place. The phonons are those of the result, which can differ from the search's structure too.
In S110 46% of the rms force at 300 K isn't harmonic, so its values at that temperature and above are rough.
For Li in S110 47% of the rms force isn't harmonic at 100 K, so that element's motion is rough from there.
No separate long-range electric term is added to the phonons, so the splitting of longitudinal from transverse optical modes is missing at Γ and rough near it.
The values are for a perfect crystal, and assume that the phase survives at each temperature.

Wall time and hardware
The test of anharmonicity, the third-order constants and phono3py's three runs, in the learned potential, for S110 (24 atoms in the cell): 1,020 s on one H100 and 20 CPU cores, both shared with up to five other calculations.




Further known sources of error: the mesh of k-points or wave vectors.